# Phonons of OsS2 in DFT: Yb2Os3S8O24

Calculated with VASP (r²SCAN+rVV10) and phonopy.

## The displacements

| Run | Atom | Displacement (Å) | Energy above the undisplaced cell (meV) | Restoring force over displacement (eV/Å²) | Electronic steps |
| --- | --- | --- | --- | --- | --- |
| 1 | S 1 | 0.0200 0.0000 0.0000 | 3.42 | 16.524 | 13 |
| 2 | Os 65 | 0.0200 0.0000 0.0000 | 4.77 | 23.869 | 13 |
| 3 | S 1 | −0.0200 0.0000 0.0000 | 3.23 | 16.901 | 13 |
| 4 | Os 65 | −0.0200 0.0000 0.0000 | 4.77 | 23.869 | 13 |

## The run that the report quotes

```
DAV:   7    -0.227531868280E+04    0.66126E-03   -0.13211E-03  9656   0.534E-02    0.438E-01
DAV:   8    -0.227531862944E+04    0.53362E-04   -0.70605E-04 10368   0.404E-02    0.161E-01
DAV:   9    -0.227531864568E+04   -0.16244E-04   -0.47677E-05  9824   0.156E-02    0.127E-01
DAV:  10    -0.227531866263E+04   -0.16942E-04   -0.94583E-06  7216   0.544E-03    0.994E-02
DAV:  11    -0.227531867430E+04   -0.11670E-04   -0.49263E-06  5368   0.389E-03    0.680E-02
DAV:  12    -0.227531868263E+04   -0.83387E-05   -0.25196E-06  5016   0.269E-03    0.384E-02
DAV:  13    -0.227531868447E+04   -0.18390E-05   -0.61672E-07  4912   0.113E-03
   1 F= -.22753187E+04 E0= -.22753187E+04  d E =-.593962E-05
```

```
  FREE ENERGIE OF THE ION-ELECTRON SYSTEM (eV)
  ---------------------------------------------------
  free  energy   TOTEN  =     -2275.31868447 eV

  energy  without entropy=    -2275.31867853  energy(sigma->0) =    -2275.31868150
 POSITION                                       TOTAL-FORCE (eV/Angst)
 -----------------------------------------------------------------------------------
      2.16623      0.64703      4.97949        -0.004724      0.007844     -0.005142
      7.79275      0.64703      4.97949        -0.007752      0.005011     -0.001664
      2.16623      6.27354      4.97949        -0.004630      0.003919     -0.008393
      7.79275      6.27354      4.97949        -0.006827      0.004875     -0.005288
      2.16623      0.64703     10.60601        -0.006100      0.007071     -0.005203
      7.79275      0.64703     10.60601        -0.006564      0.003878     -0.006433
      2.16623      6.27354     10.60601        -0.004539      0.005075     -0.005627
      7.79275      6.27354     10.60601        -0.007207      0.006135     -0.006805
      0.64703      4.97949      2.16623         0.075208     -0.006133     -0.008480
      6.27354      4.97949      2.16623         0.004553     -0.003330     -0.003935
      0.64703     10.60601      2.16623         0.002393     -0.012427      0.002827
      6.27354     10.60601      2.16623         0.005235     -0.010076     -0.004544
      0.64703      4.97949      7.79275         0.006167     -0.006226     -0.007140
      6.27354      4.97949      7.79275         0.004603     -0.005704     -0.007097
      0.64703     10.60601      7.79275         0.007562     -0.005413     -0.005647
      6.27354     10.60601      7.79275         0.004993     -0.005977     -0.006038
      4.97949      2.16623      0.64703        -0.007989     -0.006129      0.007914
     10.60601      2.16623      0.64703         0.062192     -0.004367      0.011798
      4.97949      7.79275      0.64703        -0.006513     -0.005676      0.005703
     10.60601      7.79275      0.64703        -0.005394     -0.005091      0.005517
      4.97949      2.16623      6.27354        -0.005021     -0.006101      0.000271
     10.60601      2.16623      6.27354        -0.008686     -0.012592     -0.001638
      4.97949      7.79275      6.27354        -0.005579     -0.006368      0.005191
     10.60601      7.79275      6.27354        -0.002816     -0.006243      0.005832
      3.46028      3.46028      3.46028         0.027678      0.006741      0.004688
      9.08680      3.46028      3.46028         0.072235     -0.006923      0.003207
      3.46028      9.08680      3.46028         0.003820      0.004715      0.005679
      9.08680      9.08680      3.46028         0.006876      0.002667      0.007092
      3.46028      3.46028      9.08680         0.004189      0.005450      0.004045
      9.08680      3.46028      9.08680         0.006460      0.006351      0.002168
      3.46028      9.08680      9.08680         0.005435      0.005821      0.004832
      9.08680      9.08680      9.08680         0.006131      0.005405      0.005123
      2.16623      2.16623      2.16623         0.072853     -0.020862     -0.011441
      7.79275      2.16623      2.16623         0.014345     -0.004366     -0.006077
      2.16623      7.79275      2.16623        -0.004225     -0.008633     -0.003650
      7.79275      7.79275      2.16623        -0.007259     -0.006153     -0.005633
      2.16623      2.16623      7.79275        -0.004354     -0.004973     -0.008812
      7.79275      2.16623      7.79275        -0.006825     -0.005471     -0.007227
      2.16623      7.79275      7.79275        -0.004907     -0.005504     -0.006133
      7.79275      7.79275      7.79275        -0.006002     -0.005449     -0.005830
      0.64703      3.46028      4.97949         0.074347      0.007957      0.002375
      6.27354      3.46028      4.97949         0.003306      0.005553     -0.003260
      0.64703      9.08680      4.97949         0.005862      0.006633     -0.005431
      6.27354      9.08680      4.97949         0.004349      0.005910     -0.005365
      0.64703      3.46028     10.60601         0.003058     -0.000454     -0.012350
      6.27354      3.46028     10.60601         0.006064      0.005333     -0.010787
      0.64703      9.08680     10.60601         0.007985      0.005421     -0.005369
      6.27354      9.08680     10.60601         0.005526      0.005348     -0.006010
      4.97949      0.64703      3.46028        -0.006342      0.008103      0.007471
     10.60601      0.64703      3.46028         0.062465      0.003165      0.004062
      4.97949      6.27354      3.46028        -0.005908      0.000852      0.007236
     10.60601      6.27354      3.46028        -0.008871     -0.001274      0.014603
      4.97949      0.64703      9.08680        -0.006535      0.005247      0.004720
     10.60601      0.64703      9.08680        -0.004847      0.004762      0.004388
      4.97949      6.27354      9.08680        -0.005812      0.005471      0.005342
     10.60601      6.27354      9.08680        -0.003554      0.005738      0.006166
      3.46028      4.97949      0.64703         0.003584     -0.006377      0.009650
      9.08680      4.97949      0.64703         0.006980     -0.002907      0.005814
      3.46028     10.60601      0.64703         0.005127     -0.005779      0.005781
      9.08680     10.60601      0.64703         0.006710     -0.007223      0.002825
      3.46028      4.97949      6.27354         0.005354     -0.007005      0.004499
      9.08680      4.97949      6.27354         0.005229     -0.004241      0.005979
      3.46028     10.60601      6.27354         0.004167     -0.004999      0.004462
      9.08680     10.60601      6.27354         0.007389     -0.005597      0.005363
      0.02000      2.81326      2.81326        -0.477385      0.018360     -0.018139
      5.62652      2.81326      2.81326         0.022666      0.002451      0.004920
      0.00000      8.43977      2.81326         0.004050     -0.004911     -0.007766
      5.62652      8.43977      2.81326         0.002201     -0.002010     -0.001437
      0.00000      2.81326      8.43977         0.002263      0.007728     -0.002415
      5.62652      2.81326      8.43977         0.000954      0.000483      0.001993
      0.00000      8.43977      8.43977        -0.001725      0.001407     -0.000500
      5.62652      8.43977      8.43977        -0.000560     -0.000273      0.000268
      2.81326      2.81326      0.00000         0.004691     -0.000382     -0.001657
      8.43977      2.81326      0.00000         0.004499      0.003182      0.022310
      2.81326      8.43977      0.00000        -0.000321      0.000252      0.000649
      8.43977      8.43977      0.00000        -0.000245     -0.000717      0.001264
      2.81326      2.81326      5.62652         0.004640      0.003144      0.022715
      8.43977      2.81326      5.62652         0.004429     -0.000240     -0.001661
      2.81326      8.43977      5.62652        -0.000351     -0.000706      0.001265
      8.43977      8.43977      5.62652        -0.000271      0.000176      0.000613
      2.81326      0.00000      2.81326         0.004471     -0.001653     -0.001029
      8.43977      0.00000      2.81326         0.004427      0.022236     -0.004915
      2.81326      5.62652      2.81326         0.004453      0.022749     -0.004993
      8.43977      5.62652      2.81326         0.004355     -0.001727     -0.000912
      2.81326      0.00000      8.43977         0.000286      0.000658      0.001755
      8.43977      0.00000      8.43977         0.000350      0.001286      0.000264
      2.81326      5.62652      8.43977         0.000296      0.001313      0.000145
      8.43977      5.62652      8.43977         0.000331      0.000635      0.001821
      0.00000      0.00000      0.00000        -0.010606     -0.001075     -0.003066
      5.62652      0.00000      0.00000         0.002350      0.001761      0.000688
      0.00000      5.62652      0.00000        -0.010715     -0.005083      0.000294
      5.62652      5.62652      0.00000         0.002423      0.000236     -0.000162
      0.00000      0.00000      5.62652        -0.010596     -0.004789      0.000325
      5.62652      0.00000      5.62652         0.002342      0.000232     -0.000233
      0.00000      5.62652      5.62652        -0.010740     -0.000908     -0.003297
      5.62652      5.62652      5.62652         0.002391      0.001774      0.000721
 -----------------------------------------------------------------------------------
    total drift:                                0.000221      0.000008      0.000029
```

## Frequencies at the wave vectors that the supercell holds, in THz

(0.000, 0.000, 0.500): 3.02 3.02 3.10 3.10 5.03 5.03 5.05 5.05 5.17 5.17 5.43 5.43 9.39 9.39 9.40 9.40 9.90 9.90 10.16 10.16 11.19 11.19 11.21 11.21 11.58 11.58 11.68 11.68 12.29 12.29 12.42 12.42 13.23 13.23 14.36 14.36

(0.500, 0.000, 0.500): 4.19 4.19 4.19 4.19 4.77 4.77 4.77 4.77 5.50 5.50 5.50 5.50 8.75 8.75 8.75 8.75 10.36 10.36 10.36 10.36 11.08 11.08 11.08 11.08 11.56 11.56 11.56 11.56 12.41 12.41 12.41 12.41 13.85 13.85 13.85 13.85

(0.500, 0.500, 0.500): 4.65 4.65 4.65 4.65 4.80 4.80 4.80 4.80 5.85 5.85 5.85 5.85 7.90 7.90 7.90 7.90 10.94 10.94 10.94 10.94 11.58 11.58 11.58 11.58 11.62 11.62 11.62 11.62 12.58 12.58 12.58 12.58 13.26 13.26 13.26 13.26
